# The study of a defect in HSE06 for F3-1: Zn5SbSe4SCl3

Its self-consistent runs, the preliminary ones and those for corrections included. Energies and band edges depend on the cutoff and k-points, and different programs and functionals share no zero. A gap that is reported also takes in k-points off these meshes
| Program | Functional | Cutoff (eV) | Cell | Å³/atom | k-points | Energy (eV) | Band edges on its mesh (eV) | Pressure (GPa) | Largest force (eV/Å) |
| --- | --- | --- | --- | --- | --- | --- | --- | --- | --- |
| Our DFT code | r2scan+rvv10 | 500 | Zn5Sb1Se4S1Cl3 | 24.535 | 12 | −49193.58068 | 5.1471 7.1670 | −0.089 | 0.0278 |
| Our DFT code | r2scan+rvv10 | 500 | Zn5Sb1Se4S1Cl3 | 24.516 | 12 | −49193.58105 | 5.1495 7.1832 | 0.002 | 0.0010 |
| Our DFT code | r2scan+rvv10 | 500 | Zn5Sb1Se4S1Cl3 | 24.516 | 39 | −49193.58178 | 5.1822 7.1138 | 0.001 | 0.0020 |
| Our DFT code | r2scan (the frozen core as stored) | 500 | Zn5Sb1Se4S1Cl3 | 24.516 | 12 | −49209.06705 | 5.1622 7.2147 | 0.795 | 0.0409 |
| Our DFT code | r2scan (the frozen core as stored) | 500 | Zn5Sb1Se4S1Cl3 | 24.516 | 39 | −49209.06776 | 5.1940 7.1487 | 0.795 | 0.0417 |
| Our DFT code | r2scan (the frozen core as stored) | 500 | Zn5Sb1Se4S1Cl3 | 24.516 | 39 | −49209.06776 | 5.1940 7.1487 |  |  |
| Our DFT code | hse06 (the frozen core as stored) | 500 | Zn5Sb1Se4S1Cl3 | 24.516 | 12 | −49120.55908 | 4.8511 7.3655 |  |  |
| Our DFT code | r2scan (the frozen core as stored) | 500 | Zn5Sb1Se4S1Cl3 | 24.516 | 24 | −49209.06777 | 5.2194 7.2146 | 0.795 | 0.0416 |
| VASP | r2scan | 330 | Zn5Sb1Se4S1Cl3 | 24.516 | 24 | −166.12623 |  | 0.743 | 0.0339 |
| VASP | r2scan+rvv10 | 330 | Zn5Sb1Se4S1Cl3 | 24.516 | 24 | −162.63643 |  | 0.042 | 0.0884 |
| Our DFT code | r2scan | 500 | Zn5Sb1Se4S1Cl3 | 24.516 | 12 | −49209.07180 | 5.1656 7.2185 | 0.810 | 0.0405 |
| Our DFT code | r2scan | 500 | Zn5Sb1Se4S1Cl3 | 24.516 | 39 | −49209.07250 | 5.1976 7.1528 | 0.810 | 0.0412 |
| Our DFT code | r2scan | 500 | Zn5Sb1Se4S1Cl3 | 24.516 | 12 | −49209.07180 | 5.1656 7.2185 |  |  |
| Our DFT code | r2scan | 500 | Zn5Sb1Se4S1Cl3 | 24.516 | 18 | −49209.07229 | 5.1655 7.2185 |  |  |

Its other runs
| Program | Run | Functional | Cutoff or basis | Atoms | k-mesh | Charge | Energy (eV) | Levels round the gap (eV) |
| --- | --- | --- | --- | --- | --- | --- | --- | --- |
| VASP | supercell | pbesol | 300 eV | 56 | one point |  | −193.73305 | 1.559 1.743 3.904 4.034 |
| VASP | supercell | pbesol | 300 eV | 55 | one point | -2 | −185.06038 | 2.045 2.230 3.801 4.166 |
| VASP | supercell | pbesol | 300 eV | 55 | one point | -2 | −185.92525 | 1.361 1.488 3.733 3.747 |
| VASP | supercell | pbesol | 300 eV | 55 | one point | -2 | −186.05274 | 1.414 1.578 3.786 3.808 |
| VASP | supercell | pbesol | 300 eV | 55 | one point |  | −189.04403 | 1.222 1.269 1.417 3.653 |
| VASP | supercell | pbesol | 300 eV | 55 | one point |  | −189.04796 | 1.230 1.263 1.416 3.656 |
| VASP | supercell | pbesol | 300 eV | 55 | one point |  | −188.53867 | 1.329 1.556 3.000 3.784 |
| VASP | supercell | pbesol | 300 eV | 55 | one point | -2 | −186.05229 | 1.418 1.585 3.796 3.827 |
| VASP | supercell | pbesol | 300 eV | 55 | one point | -1 | −187.61057 | 1.313 1.452 3.705 3.743; 1.186 1.368 1.532 3.728 |
| VASP | supercell | pbesol | 300 eV | 55 | one point | -1 | −187.61185 | 1.310 1.458 3.725 3.767; 1.187 1.366 1.539 3.749 |
| VASP | supercell | pbesol | 300 eV | 55 | one point | -1 | −187.61296 | 1.309 1.450 3.706 3.745; 1.187 1.365 1.530 3.729 |
| VASP | supercell | r2scan+rvv10 | 330 eV | 56 | one point |  | −650.68574 | 1.314 1.503 4.093 4.105 |
| VASP | supercell | r2scan+rvv10 | 330 eV | 55 | one point | -2 | −635.83323 | 1.172 1.345 3.838 3.883 |
| VASP | supercell | r2scan+rvv10 | 330 eV | 55 | one point |  | −637.97380 | 1.082 1.298 3.122 3.876 |
| VASP | supercell distorted for a carrier | pbesol | 300 eV | 55 | one point | -2 | −185.92577 | 1.567 1.760 3.870 3.952 |
| VASP | supercell distorted for a carrier | pbesol | 300 eV | 55 | one point | -2 | −185.62433 | 1.487 1.850 3.697 3.717 |
| VASP | supercell distorted for a carrier | pbesol | 300 eV | 55 | one point | -2 | −185.85619 | 1.612 1.827 3.868 3.965 |
| VASP | supercell distorted for a carrier | pbesol | 300 eV | 55 | one point | -2 | −185.79715 | 1.519 1.697 3.842 3.914 |
| VASP | supercell distorted for a carrier | r2scan+rvv10 | 330 eV | 55 | one point | -2 | −635.39357 | 1.236 1.766 3.727 3.763 |
| VASP | supercell | pbesol | 300 eV | 55 | one point | -2 | −186.05271 | 1.416 1.579 3.788 3.805 |
| VASP | supercell | pbesol | 300 eV | 56 | one point |  | −193.73134 | 1.571 1.761 3.910 4.065 |
| VASP | supercell | hse06 | 330 eV | 55 | one point |  | −212.71065 | 0.807 0.990 3.579 4.101 |
| VASP | supercell | hse06 | 330 eV | 55 | one point | -2 | −210.32755 | 0.888 1.048 4.037 4.080 |
| VASP | supercell | hse06 | 330 eV | 56 | one point |  | −218.05440 | 1.041 1.198 4.301 4.318 |
| VASP | supercell | hse06 | 330 eV | 55 | one point | -1 | −211.21318 | 0.913 1.088 4.129 4.153; 0.917 1.091 1.333 4.131 |
